# A molecule's splitting by DFT for S1: Ba4SnW3O14

Its self-consistent runs, the preliminary ones and those for corrections included. Energies and band edges depend on the cutoff and k-points, and different programs and functionals share no zero. A gap that is reported also takes in k-points off these meshes
| Program | Functional | Cutoff (eV) | Cell | Å³/atom | k-points | Energy (eV) | Band edges on its mesh (eV) | Pressure (GPa) | Largest force (eV/Å) |
| --- | --- | --- | --- | --- | --- | --- | --- | --- | --- |
| Our DFT code | r2scan | 500 | Ba4Sn1W3O14 | 15.258 | 12 | −69071.86498 | 8.7377 11.7404 | 0.913 | 0.1458 |
| Our DFT code | r2scan | 500 | Ba4Sn1W3O14 | 15.633 | 12 | −69071.90219 | 8.3487 11.4567 | −0.001 | 0.0087 |
| Our DFT code | r2scan | 500 | Ba4Sn1W3O14 | 15.633 | 39 | −69071.90217 | 8.3576 11.4567 | −0.001 | 0.0086 |
| Our DFT code | r2scan | 500 | Ba8W6O28Sn2 | 36.880 | 4 | −138127.59429 | 1.4989 3.7314 | −0.221 | 0.8810 |
| Our DFT code | r2scan | 500 | Ba8W6O28Sn2 | 36.880 | 4 | −138128.04970 | 1.5235 3.5942 | −0.082 | 0.9082 |
| Our DFT code | r2scan | 500 | H2 | 975.000 | 1 | −31.89127 | −10.8019 0.0807 | 0.000 | 0.0089 |
| Our DFT code | r2scan | 500 | Ba8W6O28Sn2H2 | 35.277 | 4 | −138158.87798 | 2.8032 3.5263 | 0.037 | 1.3510 |
| Our DFT code | r2scan | 500 | Ba8W6O28Sn2H2 | 35.277 | 4 | −138158.78907 | 2.5673 3.2104 | −0.063 | 1.3838 |
| Our DFT code | r2scan | 500 | Ba8W6O28Sn2H2 | 35.277 | 4 | −138158.66312 | 1.9985 3.3001 | −0.305 | 1.0951 |
| Our DFT code | r2scan | 500 | Ba8W6O28Sn2H2 | 35.277 | 4 | −138159.21568 | 1.8682 3.7508 | −0.287 | 1.4141 |
| Our DFT code | r2scan | 500 | Ba8W6O28Sn2H2 | 35.277 | 4 | −138159.28682 | 1.6964 3.7289 | −0.248 | 0.9065 |
| Our DFT code | r2scan | 500 | Ba8W6O28Sn2H2 | 35.277 | 4 | −138159.27538 | 1.8970 3.7483 | −0.185 | 0.9062 |
| Our DFT code | r2scan | 500 | Ba8W6O28Sn2H2 | 35.277 | 4 | −138159.26005 | 1.9059 3.7405 | −0.190 | 0.9063 |
| Our DFT code | r2scan | 500 | Ba8W6O28Sn2H2 | 35.277 | 4 | −138159.28560 | 1.9678 3.7470 | −0.124 | 0.9063 |
| Our DFT code | r2scan | 500 | Ba8W6O28Sn2H2 | 35.277 | 4 | −138159.29170 | 1.9149 3.7623 | −0.139 | 0.9063 |
| Our DFT code | r2scan | 500 | Ba8W6O28Sn2H2 | 35.277 | 4 | −138159.29081 | 1.8983 3.7613 | −0.142 | 0.9063 |
| Our DFT code | r2scan | 500 | Ba8W6O28Sn2H2 | 35.277 | 4 | −138159.29191 | 1.9011 3.7612 | −0.132 | 0.9063 |
| Our DFT code | r2scan | 500 | Ba8W6O28Sn2H2 | 35.277 | 4 | −138159.29236 | 1.8844 3.7589 | −0.141 | 0.9064 |
| Our DFT code | r2scan | 500 | Ba8W6O28Sn2H2 | 35.277 | 4 | −138159.29238 | 1.8880 3.7619 | −0.141 | 0.9063 |
| Our DFT code | r2scan | 500 | Ba8W6O28Sn2H2 | 35.277 | 4 | −138159.32798 | 1.6228 3.6968 | −0.168 | 0.9059 |
| Our DFT code | r2scan | 500 | Ba8W6O28Sn2H2 | 35.277 | 4 | −138158.83826 | 2.4703 3.3608 | −0.161 | 0.8873 |
| Our DFT code | r2scan | 500 | Ba8W6O28Sn2H2 | 35.277 | 4 | −138158.89350 | 2.4212 3.4619 | −0.191 | 0.8892 |
| Our DFT code | r2scan | 500 | Ba8W6O28Sn2H2 | 35.277 | 4 | −138158.90375 | 2.4789 3.4817 | −0.174 | 0.8907 |
| Our DFT code | r2scan | 500 | Ba8W6O28Sn2H2 | 35.277 | 4 | −138158.90776 | 2.4793 3.4713 | −0.163 | 0.8912 |
| Our DFT code | r2scan | 500 | Ba8W6O28Sn2H2 | 35.277 | 4 | −138158.91142 | 2.4929 3.4721 | −0.179 | 0.8919 |
| Our DFT code | r2scan | 500 | Ba8W6O28Sn2H2 | 35.277 | 4 | −138158.91382 | 2.4863 3.4878 | −0.184 | 0.8926 |
| Our DFT code | r2scan | 500 | Ba8W6O28Sn2H2 | 35.277 | 4 | −138158.91550 | 2.5174 3.4877 | −0.174 | 0.8935 |
| Our DFT code | r2scan | 500 | Ba8W6O28Sn2H2 | 35.277 | 4 | −138158.91715 | 2.5321 3.4849 | −0.162 | 0.8943 |
| Our DFT code | r2scan | 500 | Ba8W6O28Sn2H2 | 35.277 | 4 | −138158.91880 | 2.5336 3.4874 | −0.163 | 0.8950 |
| Our DFT code | r2scan | 500 | Ba8W6O28Sn2H2 | 35.277 | 4 | −138158.96029 | 2.7222 3.4543 | −0.115 | 0.8985 |
| Our DFT code | r2scan | 500 | Ba8W6O28Sn2H2 | 35.277 | 4 | −138159.95396 | 1.5408 3.6175 | −0.085 | 0.9083 |
| Our DFT code | r2scan | 500 | Ba8W6O28Sn2H2 | 35.277 | 4 | −138159.94353 | 1.5043 3.6319 | −0.075 | 0.9080 |
| Our DFT code | r2scan | 500 | Ba8W6O28Sn2H2 | 35.277 | 4 | −138159.94478 | 1.4983 3.6391 | −0.075 | 0.9081 |
| Our DFT code | r2scan | 500 | Ba8W6O28Sn2H2 | 35.277 | 4 | −138159.94851 | 1.5032 3.6427 | −0.074 | 0.9081 |
| Our DFT code | r2scan | 500 | Ba8W6O28Sn2H2 | 35.277 | 4 | −138159.95525 | 1.5119 3.6478 | −0.078 | 0.9081 |
| Our DFT code | r2scan | 500 | Ba8W6O28Sn2H2 | 35.277 | 4 | −138159.96499 | 1.5222 3.6506 | −0.081 | 0.9082 |
| Our DFT code | r2scan | 500 | Ba8W6O28Sn2H2 | 35.277 | 4 | −138159.97726 | 1.5279 3.6502 | −0.079 | 0.9081 |
| Our DFT code | r2scan | 500 | Ba8W6O28Sn2H2 | 35.277 | 4 | −138159.98301 | 1.5298 3.6489 | −0.070 | 0.9082 |
| Our DFT code | r2scan | 500 | Ba8W6O28Sn2H2 | 35.277 | 4 | −138159.97833 | 1.5391 3.6461 | −0.053 | 0.9082 |
| Our DFT code | r2scan | 500 | Ba8W6O28Sn2H2 | 35.277 | 4 | −138159.98942 | 1.5237 3.6453 | −0.052 | 0.9080 |
| Our DFT code | r2scan | 500 | Ba8W6O28Sn2H2 | 35.277 | 4 | −138159.98234 | 1.5225 3.6381 | −0.034 | 0.9078 |
| Our DFT code | r2scan | 500 | Ba8W6O28Sn2H2 | 35.277 | 4 | −138159.98652 | 1.5386 3.6280 | −0.036 | 0.9076 |
| Our DFT code | r2scan | 500 | Ba8W6O28Sn2H2 | 35.277 | 4 | −138159.98081 | 1.5200 3.6371 | −0.033 | 0.9076 |
| Our DFT code | r2scan | 500 | Ba8W6O28Sn2H2 | 35.277 | 4 | −138159.98030 | 1.5221 3.6386 | −0.033 | 0.9077 |
| Our DFT code | r2scan | 500 | Ba8W6O28Sn2H2 | 35.277 | 4 | −138159.98623 | 1.5233 3.6327 | −0.050 | 0.9075 |
| Our DFT code | r2scan | 500 | Ba8W6O28Sn2H2 | 35.277 | 4 | −138159.98634 | 1.5228 3.6292 | −0.049 | 0.9074 |
| Our DFT code | r2scan | 500 | Ba8W6O28Sn2H2 | 35.277 | 4 | −138160.02372 | 1.5508 3.6095 | −0.076 | 0.9085 |
| Our DFT code | r2scan | 500 | Ba8W6O28Sn2H2 | 35.277 | 4 | −138160.00695 | 1.5350 3.6138 | −0.097 | 0.9077 |
| Our DFT code | r2scan | 500 | Ba8W6O28Sn2H2 | 35.277 | 4 | −138160.82777 | 1.4842 3.7079 | −0.139 | 0.9055 |
| Our DFT code | r2scan | 500 | Ba8W6O28Sn2H2 | 35.277 | 10 | −138159.29381 | 1.8962 3.7525 | −0.141 | 0.9070 |
| Our DFT code | r2scan | 500 | Ba8W6O28Sn2 | 36.880 | 10 | −138128.05104 | 1.5272 3.5925 | −0.082 | 0.9089 |
| Our DFT code | r2scan | 500 | Ba8W6O28Sn2 | 36.880 | 4 | −138128.04973 | 1.5252 3.5948 | −0.083 | 0.9082 |
| Our DFT code | r2scan | 500 | Ba8W6O28Sn2H2 | 35.277 | 10 | −138160.02510 | 1.5545 3.6078 | −0.076 | 0.9092 |
| Our DFT code | r2scan | 500 | Ba8W6O28Sn2H2 | 35.277 | 10 | −138160.82924 | 1.4847 3.6972 | −0.140 | 0.9062 |
